# Self-consistent phonons for S515-a: Zn3Ga8Co

Its self-consistent runs, the preliminary ones and those for corrections included. Energies and band edges depend on the cutoff and k-points, and different programs and functionals share no zero
| Program | Functional | Cutoff (eV) | Cell | Å³/atom | k-points | Energy (eV) | Pressure (GPa) | Largest force (eV/Å) |
| --- | --- | --- | --- | --- | --- | --- | --- | --- |
| Our DFT code | r2scan+rvv10 | 500 | Co2Zn6Ga16 | 16.546 | 6 | −90835.32795 | −0.192 | 0.0328 |
| Our DFT code | r2scan+rvv10 | 500 | Co2Zn6Ga16 | 16.538 | 18 | −90835.30742 | 0.008 | 0.0018 |
| Our DFT code | r2scan+rvv10 | 500 | Co2Zn6Ga16 | 16.538 | 30 | −90835.28711 | 0.028 | 0.0129 |
| Our DFT code | r2scan+rvv10 | 500 | Co2Zn6Ga16 | 16.538 | 32 | −90835.29036 | 0.031 | 0.0308 |
| Our DFT code | r2scan+rvv10 | 500 | Co4Zn12Ga32 | 16.850 | 16 | −181668.14416 | −0.262 | 1.7914 |
| Our DFT code | r2scan+rvv10 | 500 | Co4Zn12Ga32 | 16.850 | 16 | −181668.72124 | −0.290 | 1.8654 |
| Our DFT code | r2scan+rvv10 | 500 | Co4Zn12Ga32 | 16.850 | 16 | −181668.29761 | −0.334 | 1.5962 |
| Our DFT code | r2scan+rvv10 | 500 | Co4Zn12Ga32 | 16.850 | 16 | −181668.61115 | −0.601 | 2.0302 |
| Our DFT code | r2scan+rvv10 | 500 | Co4Zn12Ga32 | 16.850 | 16 | −181668.38545 | −0.208 | 1.9019 |
| Our DFT code | r2scan+rvv10 | 500 | Co4Zn12Ga32 | 16.850 | 16 | −181668.56608 | −0.155 | 2.6591 |
| Our DFT code | r2scan+rvv10 | 500 | Co4Zn12Ga32 | 16.850 | 16 | −181668.23439 | −0.119 | 2.1779 |
| Our DFT code | r2scan+rvv10 | 500 | Co4Zn12Ga32 | 16.850 | 16 | −181668.70137 | −0.396 | 1.5709 |
| Our DFT code | r2scan+rvv10 | 500 | Co4Zn12Ga32 | 16.850 | 16 | −181668.64670 | −0.374 | 1.5465 |
| Our DFT code | r2scan+rvv10 | 500 | Co4Zn12Ga32 | 16.850 | 16 | −181668.88825 | −0.524 | 1.6282 |
| Our DFT code | r2scan+rvv10 | 500 | Co4Zn12Ga32 | 16.850 | 16 | −181668.67580 | −0.230 | 1.7346 |
| Our DFT code | r2scan+rvv10 | 500 | Co4Zn12Ga32 | 16.850 | 16 | −181668.17864 | −0.011 | 1.9666 |
